# Phonons of Sn in DFT: V3Sn5ClO12

Calculated with VASP (r²SCAN+rVV10) and phonopy.

## The displacements

| Run | Atom | Displacement (Å) | Energy above the undisplaced cell (meV) | Restoring force over displacement (eV/Å²) | Electronic steps |
| --- | --- | --- | --- | --- | --- |
| 1 | Sn 1 | 0.0190 0.0000 0.0063 | 1.60 | 8.061 | 20 |
| 2 | Sn 1 | −0.0190 −0.0000 −0.0063 | 1.67 | 8.144 | 15 |

## The run that the report quotes

```
DAV:   9    -0.631974962422E+03    0.13341E-03   -0.33854E-05  6912   0.590E-01    0.490E-02
DAV:  10    -0.631974890902E+03    0.71519E-04   -0.52853E-05 10920   0.147E-01    0.220E-02
DAV:  11    -0.631974893488E+03   -0.25859E-05   -0.58933E-06  5912   0.944E-02    0.206E-02
DAV:  12    -0.631974885183E+03    0.83049E-05   -0.78963E-07  3824   0.585E-02    0.141E-02
DAV:  13    -0.631974879674E+03    0.55092E-05   -0.22329E-06  3736   0.280E-01    0.758E-03
DAV:  14    -0.631974883962E+03   -0.42877E-05   -0.67774E-06  4928   0.439E-02    0.689E-03
DAV:  15    -0.631974884052E+03   -0.90105E-07   -0.26379E-06  3840   0.203E-02
   1 F= -.63197488E+03 E0= -.63197180E+03  d E =-.616890E-02
```

```
  FREE ENERGIE OF THE ION-ELECTRON SYSTEM (eV)
  ---------------------------------------------------
  free  energy   TOTEN  =      -631.97488405 eV

  energy  without entropy=     -631.96871515  energy(sigma->0) =     -631.97179960
 POSITION                                       TOTAL-FORCE (eV/Angst)
 -----------------------------------------------------------------------------------
      9.79244      0.00000      3.26415         0.155564     -0.004777      0.050558
      9.81141      3.27047      6.54094         0.006327     -0.001581     -0.001358
      9.81141      6.54094      9.81141         0.000896     -0.001513     -0.003956
      3.27047      0.00000      3.27047        -0.002126     -0.001514     -0.003507
      3.27047      3.27047      6.54094         0.003991     -0.000078     -0.004824
      6.54094     -0.00000      6.54094        -0.000096     -0.002180     -0.002455
      6.54094      3.27047      9.81141        -0.002431     -0.000371      0.000935
      9.81141      0.00000      9.81141         0.003977     -0.001194      0.001418
      9.81141      6.54094      3.27047        -0.001821     -0.000839     -0.000602
      3.27047     -0.00000      9.81141        -0.000946     -0.003471     -0.002222
      3.27047      6.54094      3.27047         0.000760      0.000601     -0.002704
      6.54094      3.27047      3.27047        -0.000360     -0.004329      0.001152
      6.54094      6.54094      6.54094        -0.001336     -0.000540     -0.001714
      1.63524      1.63523      1.63524        -0.048121     -0.039380     -0.039903
     11.44665      4.90570      8.17617        -0.003294      0.001438      0.002376
      8.17618     -1.63523     11.44665        -0.050957      0.042735     -0.041528
      4.90571      1.63524      4.90570        -0.002015      0.001150      0.001216
      4.90571      4.90570      8.17618        -0.029912      0.021728      0.020620
      8.17617      1.63523      8.17618        -0.000899      0.003145     -0.000395
      8.17618      4.90571     11.44665         0.000571      0.001308      0.001386
      1.63523      1.63523      8.17618         0.000200      0.002060      0.001117
     11.44664      8.17618      4.90570        -0.026642     -0.019085      0.022036
      4.90571      4.90570      1.63524        -0.000211      0.002276      0.000261
      4.90570      8.17618      4.90571        -0.001630      0.001915     -0.001473
      8.17618      4.90571      4.90571         0.000774     -0.000176      0.000681
      4.90571     -1.63524      8.17617        -0.000262      0.002670      0.002885
 -----------------------------------------------------------------------------------
    total drift:                               -0.007860     -0.011426      0.002571
```

## Frequencies at the wave vectors that the supercell holds, in THz

(0.462, 0.077, 0.308): 1.28 1.61 3.34 4.95 5.48 5.53

(0.077, −0.154, 0.385): 1.39 1.73 3.45 4.70 5.55 5.58

Further known sources of error: the electrons' incomplete convergence; the cell's limited size.
